# Powder patterns and thermal motion: Na5Zn3CuSi3Se3Cl18, polymorph S5

DFT here is VASP in r²SCAN+rVV10.

The nominal charges in Na5Zn3CuSi3Se3Cl18 are Na +1, Zn +2, Cu +1, Si +4, Se -2 and Cl -1.

Conventional cell of polymorph S5 at 300 K, from DFT's static cell and the learned potential's expansion by zero-point and thermal motion together
| Space group | a (Å) | b | c | α (°) | β | γ |
| --- | --- | --- | --- | --- | --- | --- |
| P1 | 6.610 | 11.911 | 11.761 | 90.9 | 96.3 | 101.0 |

Its highest X-ray peaks from 2θ = 3.1° to 70°, simulated for a wavelength of 1.5406 Å and lines 0.12° wide, each given by the reflection that adds the most at its top, and how far the learned potential's own cell would shift that
| h k l | d (Å) | 2θ (°) | Peak's height (highest = 100) | Shift in 2θ (°) |
| --- | --- | --- | --- | --- |
| 0 1 0 | 11.682 | 7.56 | 88 | −0.02 |
| 0 1 −1 | 8.424 | 10.49 | 100 | −0.02 |
| −1 1 1 | 5.673 | 15.61 | 66 | −0.04 |
| 0 1 2 | 5.145 | 17.22 | 90 | −0.05 |
| 0 3 0 | 3.894 | 22.82 | 53 | −0.05 |
| 1 −2 3 | 2.951 | 30.26 | 53 | −0.07 |

Mean square displacements in S5 at 300 K, in the learned potential (Å²)
| Na | Si | Cl | Cu | Zn | Se |
| --- | --- | --- | --- | --- | --- |
| 0.0544 | 0.0320 | 0.0491 | 0.0397 | 0.0287 | 0.0381 |

Limits and warnings
Texture, absorption, anomalous scattering and diffuse scattering are left out.
In S5 45% of the rms force at 300 K isn't harmonic, so its values at that temperature and above are rough.
No separate long-range electric term is added to the phonons, so the splitting of longitudinal from transverse optical modes is missing at Γ and rough near it.
